# A search for the first reaction for S1: Ce3Tl2Zn2O9

Its self-consistent runs, the preliminary ones and those for corrections included. Energies and band edges depend on the program, functional, cutoff and k-points. VASP's pressures are less well converged than its energies
| Program | Functional | Cutoff (eV) | Cell | Å³/atom | k-points | Energy (eV) | Pressure (GPa) | Largest force (eV/Å) |
| --- | --- | --- | --- | --- | --- | --- | --- | --- |
| VASP | r2scan+rvv10 (spin) | 500 | Ce1O2 | 13.376 | 10 | −53.44395 |  | 0.0000 |
| VASP | r2scan+rvv10 | 600 | Ce1O2 | 13.320 | 8 | −53.45050 | −0.011 | 0.0000 |
| VASP | r2scan+rvv10 | 600 | Ce1O2 | 13.320 | 29 | −53.45073 | −0.040 | 0.0000 |
| VASP | r2scan+rvv10 (spin) | 500 | Tl4O2 | 23.968 | 8 | −226.03587 |  | 0.0510 |
| VASP | r2scan+rvv10 | 600 | Tl4O2 | 22.494 | 8 | −226.08005 | −0.036 | 0.0065 |
| VASP | r2scan+rvv10 | 600 | Tl4O2 | 22.494 | 21 | −226.05243 | 0.112 | 0.0413 |
| VASP | r2scan+rvv10 (spin) | 500 | Zn2O2 | 11.788 | 21 | −35.15906 |  | 0.0176 |
| VASP | r2scan+rvv10 | 600 | Zn2O2 | 11.757 | 10 | −35.15202 | −0.087 | 0.0009 |
| VASP | r2scan+rvv10 | 600 | Zn2O2 | 11.757 | 48 | −35.15797 | −0.015 | 0.0007 |
| VASP | r2scan+rvv10 (spin) | 500 | Tl8Pt12 | 19.786 | 8 | −1036.46557 |  | 0.0764 |
| VASP | r2scan+rvv10 | 600 | Tl8Pt12 | 19.377 | 8 | −1036.62879 | 0.000 | 0.0063 |
| VASP | r2scan+rvv10 (spin) | 500 | Tl8Pt12 | 19.377 | 14 | −1036.47289 |  | 0.0535 |
| VASP | r2scan+rvv10 | 500 | Tl8Pt12 | 19.377 | 14 | −1036.47290 |  | 0.0497 |
| VASP | r2scan+rvv10 | 600 | Tl8Pt12 | 19.377 | 16 | −1036.56974 | 0.101 | 0.0507 |
| VASP | r2scan+rvv10 (spin) | 500 | Tl4Pt4O14 | 12.001 | 3 | −515.31928 |  | 0.0176 |
| VASP | r2scan+rvv10 | 600 | Tl4Pt4O14 | 11.933 | 3 | −515.32928 | −0.017 | 0.0018 |
| VASP | r2scan+rvv10 | 600 | Tl4Pt4O14 | 11.933 | 10 | −515.34215 | 0.013 | 0.0027 |
